# Excerpts of the magnetic runs: SrCoCu3O4 (part 3 of 4)

These runs are our DFT code's, and start from VASP's structure. Unless another functional is named they are based on r²SCAN, with a Hubbard U where the polymorph has one.

The nominal charges in SrCoCu3O4 are Sr +2, Co +3, Cu +1 and O -2.

Our DFT code, high-frequency dielectric tensor by linear response in HSE06, polymorph S134, and the hybrid's share of exact exchange
  5.139    0.000   -0.003
  0.000    4.510    0.456
 -0.003    0.456    4.664
3 / trace = 3 / 14.313 = 0.21
Our DFT code warned that the k-mesh looks too coarse for this response.

On the structure relaxed in r2SCAN+EpsX+D4, polymorph S134 (36 atoms, Pc, 14.479 Å³ an atom). The gaps are between the points of a coarse k-mesh, and so are upper limits
method and order                E (eV)         gap (eV)  net moment (μB)  moments (μB)
r2SCAN+EpsX+D4, lowest order    -123391.2405   2.171     8.0              Co +2.46,+2.46,+2.46,+2.46 Cu |m| 0.00 to 0.65
r2SCAN+EpsX+D4, parallel spins  -123390.84692  1.976     16.0             O |m| 0.05 to 0.17 Co +2.51,+2.51,+2.51,+2.51 Cu |m| 0.02 to 0.68
HSE06+D4, lowest order          -123260.49759  1.462     8.0              Co +2.42,+2.42,+2.42,+2.42 Cu |m| 0.00 to 0.62

The lowest order's own cell after that relaxation, and its moments over 0.3 μB, polymorph S134
a =   6.1746   0.0022   0.0022  (Å; length 6.175)
b =   0.0034   6.5032   0.1261  (Å; length 6.504)
c =   0.0074   0.4505  12.9891  (Å; length 12.997)
element  fractional position   moment (μB)
Co       0.6335 0.2058 0.1082  +2.46
Co       0.1042 0.6020 0.9124  +2.46
Co       0.6275 0.2057 0.6083  +2.46
Co       0.1569 0.6018 0.4124  +2.46
Cu       0.6609 0.5754 0.2764  -0.65
Cu       0.1546 0.9359 0.5959  -0.64
Cu       0.5995 0.5756 0.7764  -0.65
Cu       0.1058 0.9360 0.0960  -0.64

Starting structure, polymorph S14, from a relaxation in r²SCAN+rVV10 that didn't meet its tolerances
atoms  volume (Å³ an atom)
36     13.069

Our DFT code, linear response in r²SCAN+U, polymorph S14, in a first state, with U in = Co 4.0 eV, Cu 4.0 eV, cell repeated 1×1×1
Crystal: 36 atoms, lattice volume = 470.477 Å³
Co (atom 16 and its equivalents): n₀ = 7.2229, χ₀ = -0.0962 eV⁻¹, χ = -0.0650 eV⁻¹, U = 4.968 eV
Co (atom 17 and its equivalents): n₀ = 7.2141, χ₀ = -0.1356 eV⁻¹, χ = -0.0673 eV⁻¹, U = 6.479 eV
Co (atom 18 and its equivalents): n₀ = 7.2287, χ₀ = -0.1037 eV⁻¹, χ = -0.0686 eV⁻¹, U = 4.878 eV
Co (atom 19 and its equivalents): n₀ = 7.2145, χ₀ = -0.1362 eV⁻¹, χ = -0.0674 eV⁻¹, U = 6.479 eV
Cu (atom 20 and its equivalents): n₀ = 9.7094, χ₀ = -0.0871 eV⁻¹, χ = -0.0472 eV⁻¹, U = 9.581 eV
Cu (atom 21 and its equivalents): n₀ = 9.7097, χ₀ = -0.0828 eV⁻¹, χ = -0.0461 eV⁻¹, U = 9.538 eV
Cu (atom 22 and its equivalents): n₀ = 9.7102, χ₀ = -0.0782 eV⁻¹, χ = -0.0445 eV⁻¹, U = 9.657 eV
Cu (atom 23 and its equivalents): n₀ = 9.7127, χ₀ = -0.0800 eV⁻¹, χ = -0.0450 eV⁻¹, U = 9.626 eV
(the other sites' lines are left out, though they count in each element's mean)

Our DFT code, linear response in r²SCAN+U, polymorph S14, in the lowest state of an earlier search, with U in = Co 5.7 eV, Cu 7.94 eV, cell repeated 1×1×1
Crystal: 36 atoms, lattice volume = 470.477 Å³
Co (atom 16 and its equivalents): n₀ = 7.1926, χ₀ = -0.0722 eV⁻¹, χ = -0.0526 eV⁻¹, U = 5.141 eV
Co (atom 17 and its equivalents): n₀ = 7.1945, χ₀ = -0.0744 eV⁻¹, χ = -0.0535 eV⁻¹, U = 5.214 eV
Co (atom 18 and its equivalents): n₀ = 7.1884, χ₀ = -0.0751 eV⁻¹, χ = -0.0549 eV⁻¹, U = 4.857 eV
Co (atom 19 and its equivalents): n₀ = 7.1942, χ₀ = -0.0743 eV⁻¹, χ = -0.0535 eV⁻¹, U = 5.216 eV
Cu (atom 20 and its equivalents): n₀ = 9.7804, χ₀ = -0.0524 eV⁻¹, χ = -0.0345 eV⁻¹, U = 9.839 eV
Cu (atom 21 and its equivalents): n₀ = 9.7817, χ₀ = -0.0510 eV⁻¹, χ = -0.0338 eV⁻¹, U = 9.951 eV
Cu (atom 22 and its equivalents): n₀ = 9.7776, χ₀ = -0.0502 eV⁻¹, χ = -0.0333 eV⁻¹, U = 10.104 eV
Cu (atom 23 and its equivalents): n₀ = 9.7829, χ₀ = -0.0498 eV⁻¹, χ = -0.0331 eV⁻¹, U = 10.071 eV
(the other sites' lines are left out, though they count in each element's mean)

Our DFT code, linear response in r²SCAN+U, polymorph S14, in the lowest state of an earlier search, with U in = Co 5.11 eV, Cu 7.7 eV, cell repeated 1×1×1
Crystal: 36 atoms, lattice volume = 470.477 Å³
Co (atom 16 and its equivalents): n₀ = 7.2020, χ₀ = -0.0789 eV⁻¹, χ = -0.0564 eV⁻¹, U = 5.037 eV
Co (atom 17 and its equivalents): n₀ = 7.2031, χ₀ = -0.0813 eV⁻¹, χ = -0.0574 eV⁻¹, U = 5.114 eV
Co (atom 18 and its equivalents): n₀ = 7.2010, χ₀ = -0.0827 eV⁻¹, χ = -0.0593 eV⁻¹, U = 4.738 eV
Co (atom 19 and its equivalents): n₀ = 7.2035, χ₀ = -0.0813 eV⁻¹, χ = -0.0574 eV⁻¹, U = 5.109 eV
Cu (atom 20 and its equivalents): n₀ = 9.7762, χ₀ = -0.0541 eV⁻¹, χ = -0.0364 eV⁻¹, U = 8.904 eV
Cu (atom 21 and its equivalents): n₀ = 9.7777, χ₀ = -0.0527 eV⁻¹, χ = -0.0355 eV⁻¹, U = 9.123 eV
Cu (atom 22 and its equivalents): n₀ = 9.7743, χ₀ = -0.0516 eV⁻¹, χ = -0.0348 eV⁻¹, U = 9.334 eV
Cu (atom 23 and its equivalents): n₀ = 9.7789, χ₀ = -0.0514 eV⁻¹, χ = -0.0348 eV⁻¹, U = 9.207 eV
(the other sites' lines are left out, though they count in each element's mean)

Our DFT code, linear response in r²SCAN+U, polymorph S14, in the lowest state of the search below, with U in = Co 5.0 eV, Cu 7.09 eV, cell repeated 1×1×1
Crystal: 36 atoms, lattice volume = 470.477 Å³
Co (atom 16 and its equivalents): n₀ = 7.2043, χ₀ = -0.0803 eV⁻¹, χ = -0.0571 eV⁻¹, U = 5.057 eV
Co (atom 17 and its equivalents): n₀ = 7.2052, χ₀ = -0.0843 eV⁻¹, χ = -0.0582 eV⁻¹, U = 5.247 eV
Co (atom 18 and its equivalents): n₀ = 7.2038, χ₀ = -0.0846 eV⁻¹, χ = -0.0602 eV⁻¹, U = 4.753 eV
Co (atom 19 and its equivalents): n₀ = 7.2055, χ₀ = -0.0843 eV⁻¹, χ = -0.0582 eV⁻¹, U = 5.243 eV
Cu (atom 20 and its equivalents): n₀ = 9.7659, χ₀ = -0.0585 eV⁻¹, χ = -0.0387 eV⁻¹, U = 8.672 eV
Cu (atom 21 and its equivalents): n₀ = 9.7679, χ₀ = -0.0565 eV⁻¹, χ = -0.0376 eV⁻¹, U = 8.881 eV
Cu (atom 22 and its equivalents): n₀ = 9.7648, χ₀ = -0.0551 eV⁻¹, χ = -0.0366 eV⁻¹, U = 9.129 eV
Cu (atom 23 and its equivalents): n₀ = 9.7692, χ₀ = -0.0551 eV⁻¹, χ = -0.0368 eV⁻¹, U = 8.960 eV
(the other sites' lines are left out, though they count in each element's mean)



Occupation-matrix control in r²SCAN+U, polymorph S14, Co with 7 electrons: 12 of 12 starts converged (the shell has 10 high-spin fillings), and the lowest 10 are listed. Heights are counted from the state that the search began with, which lies below them all
start                            above lowest (eV an ion)  gap (eV)  moments (μB)
↑ z2 xz yz x2-y2 xy, ↓ z2 xy     0.0545                    0.08      O |m| 0.03 to 0.19 Co |m| 2.48 to 2.54 Cu |m| 0.02 to 0.70
↑ z2 xz yz x2-y2 xy, ↓ x2-y2 xy  0.0545                    0.08      O |m| 0.03 to 0.19 Co |m| 2.48 to 2.54 Cu |m| 0.02 to 0.70
↑ z2 xz yz x2-y2 xy, ↓ xz yz     0.1703                    0.06      O |m| 0.04 to 0.19 Co |m| 2.42 to 2.51 Cu |m| 0.02 to 0.70
↑ z2 xz yz x2-y2 xy, ↓ z2 xz     0.3042                    0.32      O |m| 0.06 to 0.18 Co |m| 2.51 to 2.56 Cu |m| 0.00 to 0.70
↑ z2 xz yz x2-y2 xy, ↓ xz x2-y2  0.3042                    0.32      O |m| 0.06 to 0.18 Co |m| 2.51 to 2.56 Cu |m| 0.00 to 0.70
↑ z2 xz yz x2-y2 xy, ↓ z2 yz     0.4161                    0.24      O |m| 0.04 to 0.20 Co |m| 2.46 to 2.55 Cu |m| 0.01 to 0.69
↑ z2 xz yz x2-y2 xy, ↓ yz x2-y2  0.4161                    0.24      O |m| 0.04 to 0.20 Co |m| 2.46 to 2.55 Cu |m| 0.01 to 0.69
↑ z2 xz yz xy, ↓ z2 xz xy        0.4259                    0.75      O |m| 0.00 to 0.18 Co |m| 0.96 to 0.99 Cu |m| 0.00 to 0.69
↑ z2 xz yz x2-y2 xy, ↓ xz xy     0.5097                    0.00      O |m| 0.01 to 0.21 Co |m| 2.36 to 2.51 Cu |m| 0.02 to 0.70
↑ z2 xz yz xy, ↓ xz yz xy        0.7236                    0.63      O |m| 0.01 to 0.18 Co |m| 0.87 to 0.98 Cu |m| 0.02 to 0.70

Occupation-matrix control in r²SCAN+U, polymorph S14, Cu with 10 electrons: 1 of 1 starts converged (the shell has 1 high-spin filling), and the lowest 1 are listed
start                                     above lowest (eV an ion)  gap (eV)  moments (μB)
↑ z2 xz yz x2-y2 xy, ↓ z2 xz yz x2-y2 xy  0.0000                    0.12      O |m| 0.01 to 0.18 Co |m| 2.44 to 2.50 Cu |m| 0.00 to 0.68

U-ramping in r²SCAN+U, polymorph S14
share of U  E (eV)         gap (eV)
0           -123421.42514  0.0
0.1         -123419.354    0.0
0.2         -123417.38178  0.0
0.4         -123413.6942   0.0
0.6         -123410.30874  0.0
0.8         -123407.19928  0.0
1           -123404.35905  0.084

The routes to the ground state at that U, polymorph S14. Each is named for its start, which the run is free to leave. The fillings tried have the nominal charge's count of electrons, or one within an electron of it. Where none of them beat the state that the search began with, an element's lowest filling is that state's
route                          E (eV)         gap (eV)  moments (μB)
lowest of all                  -123404.40306  0.122     O |m| 0.01 to 0.18 Co +2.44,+2.46,+2.50,+2.46 Cu |m| 0.00 to 0.68
each element's lowest filling  -123404.14177  0.14      O |m| 0.05 to 0.19 Co +2.47,+2.46,+2.54,+2.46 Cu |m| 0.02 to 0.70
Our code's search              -123404.38452  0.118     O |m| 0.01 to 0.18 Co +2.45,+2.46,+2.51,+2.46 Cu |m| 0.00 to 0.68
U-ramping                      -123404.35905  0.084     O |m| 0.01 to 0.16 Co +2.45,+2.46,+2.51,+2.46 Cu |m| 0.00 to 0.68

Unlike fillings after relaxation of the cell and atoms in r²SCAN+U+D4, polymorph S14. The spin orders are calculated on filling 2
state                      atoms  volume (Å³ an atom)  space group  E (eV)         gap (eV)  moments (μB)
filling 1 (stopped short)  36     13.388               Cm           -123408.78082  0.672     O |m| 0.04 to 0.19 Co +2.54,+2.55,+2.56,+2.55 Cu |m| 0.01 to 0.72
filling 2                  36     13.395               P1           -123409.13037  0.879     O |m| 0.03 to 0.19 Co +2.57,+2.57,+2.59,+2.58 Cu |m| 0.01 to 0.72
filling 3                  36     13.213               Cm           -123406.62638  1.245     O |m| 0.00 to 0.17 Co +0.96,+0.93,+0.98,+0.93 Cu |m| 0.00 to 0.71

The same in HSE06+D4, polymorph S14
state      E (eV)         gap (eV)  moments (μB)
filling 2  -123261.38562  1.397     O |m| 0.05 to 0.20 Co +2.53,+2.55,+2.56,+2.55 Cu |m| 0.03 to 0.71
filling 3  -123259.6016   1.297     O |m| 0.01 to 0.18 Co +0.94,+0.92,+0.94,+0.91 Cu |m| 0.00 to 0.70

The primitive cell to which the supercells and wavevectors below refer, and its spins, polymorph S14
a =  -0.0077  -8.1126  -0.0068  (Å; length 8.113)
b =  -6.8647   4.0493   0.2479  (Å; length 7.974)
c =   3.9653  -0.0027  -8.7951  (Å; length 9.648)
element  fractional position   moment (μB)
Co       0.9115 0.8298 0.4669  +2.57
Co       0.8311 0.1797 0.5296  +2.57
Co       0.0987 0.1967 0.7680  +2.59
Co       0.3469 0.1772 0.5292  +2.58
Cu       0.6355 0.7738 0.2252  +0.70
Cu       0.3961 0.7935 0.4572  +0.72
Cu       0.1385 0.7753 0.2261  +0.70
Cu       0.6148 0.2302 0.7739  +0.70

Collinear spin orders in r²SCAN+U, polymorph S14: the lowest 14 of 38, each against parallel spins in its own supercell (rows of the matrix on the primitive cell)
supercell    spins             above parallel (meV a primitive cell)  gap (eV)
100/010/002  uddudduuuudduddu  -337.446                               1.89
100/020/001  uudddduuudduuddu  -337.073                               1.87
100/010/001  uudduddu          -336.559                               1.90
100/010/002  duudduuduudduddu  -335.855                               1.92
100/010/001  udduuddu          -335.639                               1.89
100/011/002  uuddudduuddudduu  -331.983                               1.89
100/011/002  duddduuuddduuudu  -327.262                               1.90
100/010/001  ududddud          -289.485                               1.56
110/020/001  dddudduduuudduuu  -224.486                               1.74
100/010/001  uuuuuudd          -213.420                               1.58
100/011/002  dddududuuuududud  -203.673                               1.23
110/020/001  ddudduddudduuduu  -170.986                               1.36
110/020/001  uduuududdudddudu  -168.028                               1.48
100/010/001  uuduuduu          -166.708                               0.85

The order that is called the lowest from here on, polymorph S14
uddudduuuudduddu in 100/010/002

Heisenberg fit, E = −Σ J s·s′ over pairs of unit spins within 7.0 Å, polymorph S14: 38 orders, rms energy 193.244 meV, rms miss of an order that is left out 8.350 meV
pair   distance (Å)  pairs a cell  J (meV)         error (meV)
Co–Co  2.88–3.08     5             0.265           0.410
Co–Co  3.92–3.92     1             -9.793          1.422
Co–Co  4.19–4.20     1             -9.984          1.332
Co–Co  5.16–5.16     2             -0.444          0.667
Co–Co  6.37–6.44     4             0.171           0.411
Co–Co  6.61–6.63     2             not determined
Co–Co  6.86–6.89     2             not determined
Co–Cu  2.96–3.12     8             1.041           0.305
Co–Cu  4.04–4.08     4             -20.554         0.274
Co–Cu  4.88–5.06     8             -0.017          0.265
Co–Cu  5.08–5.16     6             0.102           0.339
Co–Cu  6.00–6.13     8             0.258           0.197
Co–Cu  6.43–6.62     8             0.130           0.295
Co–Cu  6.67–6.87     5             -0.395          0.275
Co–Cu  6.87–6.87     1             not determined
Cu–Cu  2.97–2.97     2             -0.893          0.648
Cu–Cu  3.20–3.20     1             -2.473          0.919
Cu–Cu  4.04–4.07     2             -33.544         0.577
Cu–Cu  4.75–4.77     2             0.415           0.657
Cu–Cu  5.21–5.21     2             -0.327          0.650
Cu–Cu  6.47–6.67     4             0.234           0.358
Cu–Cu  6.71–6.88     4             -0.160          0.325

Our DFT code, HSE06, polymorph S14, the lowest order, run in supercell 100/010/002
Crystal: 72 atoms, lattice volume = 964.429 Å³
Magnetization: 0.0000 μB (432.0000 up, 432.0000 down)
Absolute magnetization: 31.0245 μB (∫|ρ↑−ρ↓|, with the PAW one-centre terms)
E sigma→0 (E₀):  -246506.993308 eV

Our DFT code, HSE06, polymorph S14, a rival (uudduddu in 100/010/001), run in supercell 100/010/002
Crystal: 72 atoms, lattice volume = 964.429 Å³
Magnetization: 0.0000 μB (432.0000 up, 432.0000 down)
Absolute magnetization: 31.0219 μB (∫|ρ↑−ρ↓|, with the PAW one-centre terms)
E sigma→0 (E₀):  -246506.990615 eV

That rival above the lowest order, polymorph S14. It is the closest among the orders that fit one supercell with the lowest, kept their moments before the hybrid and differ from it in the fitted pairs' alignments. The hybrid's difference is rounded to a hundredth of a meV
functional  meV a primitive cell
r²SCAN+U    0.887
HSE06       1.350
other orders that lie below that rival in r²SCAN+U and weren't run in HSE06: 1, the nearest within 0.372 meV of the lowest

Classical Monte Carlo on the fitted couplings, without anisotropy, polymorph S14. Those that aren't determined keep the damped fit's own values. The order parameter m is the root of the spins' share in their strongest wavevector, and the other columns are the largest cell's. χ is from the net moment's mean square with nothing subtracted, so in a cell with a net moment it grows with the cell
T (K)  m, 512 spins  m, 1152 spins  m, 3840 spins  C (k_B a spin)  χ (μB/T a spin)  net moment / saturation  wavevector
11.5   0.628         0.645          0.640          1.02            0.0287           0.012                    0 0 0
15.2   0.582         0.603          0.610          1.12            0.0212           0.011                    0 0 0
20     0.534         0.564          0.563          1.02            0.0167           0.011                    0 0 0
25     0.503         0.482          0.511          1.15            0.0132           0.011                    0 0 0
33.2   0.403         0.394          0.394          1.11            0.00998          0.011                    0 0 0
44     0.373         0.308          0.215          1.12            0.00881          0.012                    0 0 0.167
54.5   0.351         0.280          0.182          1.05            0.00859          0.013                    0 0 0.167
72.3   0.328         0.244          0.149          0.87            0.0076           0.014                    0 0.1 0.5

Peaks in that Monte Carlo, polymorph S14
spins  peak of m's variance (K)  maximum of smoothed C (K)  its height (k_B a spin)
512    24.73                     15.2                       1.25
1152   29.85                     33.2                       1.26
3840   35.71                     30.9                       1.24
peak of m's variance for 8 sets of couplings drawn from the fit's errors, each cooled through half as many temperatures, 512 spins (K): 24.36, 31.32, 27.38, 16.28, 34.0, 33.66, 20.02, 25.94
their standard deviation (K): 6.36
m at the lowest temperature (2 K), from the smallest cell to the largest: 0.708, 0.710, 0.710
the largest cell's strongest wavevector at the 31 temperatures below the peak: 0 0 0 at 31
its highest m there: 0.710

The lowest order after its own relaxation in r²SCAN+U+D4, polymorph S14. A supercell has its own k-mesh, so this energy doesn't compare with the primitive cell's
state         atoms  volume (Å³ an atom)  space group  E (eV)         gap (eV)  moments (μB)
lowest order  72     13.36                P1           -246818.97048  1.826     O |m| 0.00 to 0.12 Co +2.54,-2.55,-2.55,+2.56,+2.54,+2.56,-2.55,-2.56 Cu |m| 0.00 to 0.69



Our DFT code, the lowest of the runs with spin–orbit coupling, polymorph S14. Fully relativistic potentials give this energy a zero of its own.
  R²SCAN+U gives a shell that isn't half full too little orbital moment, in an f shell by several times, so its orbital and total
  moments here are unreliable
Magnetization: |M| = 0.0007 μB,  M = (+0.0003, +0.0001, +0.0006) μB
E sigma→0 (E₀):  -246724.600849 eV
--- Hubbard shell moments (per corrected site; Tr N in electrons; μ in μ_B) ---
  shell 0 (Co): Tr N=7.2030  μ_S=(+1.9318, +1.9323, -0.0001)  μ_L=(+0.0467, +0.0722, -0.0084)  μ=(+1.9785, +2.0045, -0.0085)
  shell 1 (Co): Tr N=7.2036  μ_S=(-1.9381, -1.9392, +0.0002)  μ_L=(-0.0428, -0.0742, +0.0138)  μ=(-1.9809, -2.0134, +0.0141)
  shell 2 (Co): Tr N=7.2120  μ_S=(-1.9214, -1.9222, +0.0003)  μ_L=(-0.0387, -0.0735, +0.0150)  μ=(-1.9601, -1.9958, +0.0153)
  shell 3 (Co): Tr N=7.2025  μ_S=(+1.9412, +1.9418, -0.0001)  μ_L=(+0.0481, +0.0759, -0.0099)  μ=(+1.9893, +2.0177, -0.0100)
  shell 4 (Cu): Tr N=9.7840  μ_S=(+0.0015, +0.0016, -0.0000)  μ_L=(-0.0001, +0.0002, +0.0000)  μ=(+0.0014, +0.0018, +0.0000)
  (the other shells' lines are left out)

Our DFT code, high-frequency dielectric tensor by linear response in HSE06, polymorph S14, and the hybrid's share of exact exchange
  4.337   -0.018   -0.296
 -0.018    5.664    0.041
 -0.296    0.041    4.893
3 / trace = 3 / 14.894 = 0.201
Our DFT code warned that the k-mesh looks too coarse for this response.

On the structure relaxed in r2SCAN+EpsX+D4, polymorph S14 (72 atoms, P1, 13.037 Å³ an atom). The gaps are between the points of a coarse k-mesh, and so are upper limits
method and order                E (eV)         gap (eV)  net moment (μB)  moments (μB)
r2SCAN+EpsX+D4, lowest order    -246788.66591  3.002     0.0              O |m| 0.00 to 0.12 Co +2.51,-2.52,-2.53,+2.53,+2.51,+2.52,-2.53,-2.52 Cu |m| 0.00 to 0.71
r2SCAN+EpsX+D4, parallel spins  -246787.9792   2.194     32.0             O |m| 0.05 to 0.20 Co +2.53,+2.53,+2.56,+2.54,+2.53,+2.53,+2.56,+2.54 Cu |m| 0.03 to 0.73
HSE06+D4, lowest order          -246524.0721   2.36      0.0              O |m| 0.00 to 0.13 Co +2.48,-2.49,-2.51,+2.50,+2.48,+2.50,-2.51,-2.50 Cu |m| 0.00 to 0.69

The lowest order's own cell after that relaxation, and its moments over 0.3 μB, polymorph S14
a =   6.7985  -4.0188  -0.2798  (Å; length 7.902)
b =   6.8047   4.0303  -0.2747  (Å; length 7.913)
c =  -1.1425  -4.0155  17.1895  (Å; length 17.689)
element  fractional position   moment (μB)
Co       0.8147 0.0883 0.2665  +2.51
Co       0.4150 0.1637 0.2347  -2.52
Co       0.7845 0.9012 0.1165  -2.53
Co       0.9337 0.6494 0.2346  +2.52
Cu       0.4752 0.3663 0.3871  -0.69
Cu       0.3338 0.6050 0.2718  -0.71
Cu       0.9765 0.8630 0.3865  +0.69
Cu       0.2701 0.3839 0.1130  +0.70
Co       0.3123 0.0900 0.7665  +2.51
Co       0.9121 0.1656 0.7341  +2.52
Co       0.2853 0.9002 0.6165  -2.53
Co       0.4309 0.6522 0.7351  -2.52
Cu       0.9765 0.3650 0.8870  +0.69
Cu       0.8321 0.6064 0.7718  -0.71
Cu       0.4781 0.8619 0.8865  -0.69
Cu       0.7703 0.3835 0.6130  +0.70

Starting structure, polymorph S17, as r²SCAN+rVV10 relaxed it
atoms  volume (Å³ an atom)
36     12.995

Our DFT code, linear response in r²SCAN+U, polymorph S17, in a first state, with U in = Co 4.0 eV, Cu 4.0 eV, cell repeated 2×1×1
Crystal: 72 atoms, lattice volume = 935.674 Å³
Co (atom 16 and its equivalents): n₀ = 7.2167, χ₀ = -0.1270 eV⁻¹, χ = -0.0646 eV⁻¹, U = 7.427 eV
Co (atom 17 and its equivalents): n₀ = 7.2152, χ₀ = -0.1319 eV⁻¹, χ = -0.0655 eV⁻¹, U = 7.418 eV
Co (atom 18 and its equivalents): n₀ = 7.2188, χ₀ = -0.0980 eV⁻¹, χ = -0.0591 eV⁻¹, U = 6.508 eV
Co (atom 19 and its equivalents): n₀ = 7.2263, χ₀ = -0.1160 eV⁻¹, χ = -0.0593 eV⁻¹, U = 7.632 eV
Cu (atom 20 and its equivalents): n₀ = 9.6931, χ₀ = -0.0903 eV⁻¹, χ = -0.0480 eV⁻¹, U = 9.678 eV
Cu (atom 21 and its equivalents): n₀ = 9.6876, χ₀ = -0.1002 eV⁻¹, χ = -0.0516 eV⁻¹, U = 9.187 eV
Cu (atom 22 and its equivalents): n₀ = 9.7274, χ₀ = -0.0879 eV⁻¹, χ = -0.0494 eV⁻¹, U = 8.847 eV
Cu (atom 23 and its equivalents): n₀ = 9.7273, χ₀ = -0.0868 eV⁻¹, χ = -0.0487 eV⁻¹, U = 9.010 eV
(the other sites' lines are left out, though they count in each element's mean)

Our DFT code, linear response in r²SCAN+U, polymorph S17, in the lowest state of an earlier search, with U in = Co 7.25 eV, Cu 7.8 eV, cell repeated 2×1×1
Crystal: 72 atoms, lattice volume = 935.674 Å³
Co (atom 16 and its equivalents): n₀ = 7.1775, χ₀ = -0.0492 eV⁻¹, χ = -0.0397 eV⁻¹, U = 4.875 eV
Co (atom 17 and its equivalents): n₀ = 7.1772, χ₀ = -0.0497 eV⁻¹, χ = -0.0399 eV⁻¹, U = 4.926 eV
Co (atom 18 and its equivalents): n₀ = 7.1673, χ₀ = -0.0475 eV⁻¹, χ = -0.0389 eV⁻¹, U = 4.656 eV
Co (atom 19 and its equivalents): n₀ = 7.1722, χ₀ = -0.0491 eV⁻¹, χ = -0.0400 eV⁻¹, U = 4.612 eV
Cu (atom 20 and its equivalents): n₀ = 9.7624, χ₀ = -0.0563 eV⁻¹, χ = -0.0364 eV⁻¹, U = 9.621 eV
Cu (atom 21 and its equivalents): n₀ = 9.7591, χ₀ = -0.0573 eV⁻¹, χ = -0.0369 eV⁻¹, U = 9.533 eV
Cu (atom 22 and its equivalents): n₀ = 9.7963, χ₀ = -0.0482 eV⁻¹, χ = -0.0326 eV⁻¹, U = 9.903 eV
Cu (atom 23 and its equivalents): n₀ = 9.7946, χ₀ = -0.0490 eV⁻¹, χ = -0.0330 eV⁻¹, U = 9.916 eV
(the other sites' lines are left out, though they count in each element's mean)

Our DFT code, linear response in r²SCAN+U, polymorph S17, in the lowest state of an earlier search, with U in = Co 4.77 eV, Cu 7.58 eV, cell repeated 2×1×1
Crystal: 72 atoms, lattice volume = 935.674 Å³
Co (atom 16 and its equivalents): n₀ = 7.2016, χ₀ = -0.1076 eV⁻¹, χ = -0.0591 eV⁻¹, U = 7.308 eV
Co (atom 17 and its equivalents): n₀ = 7.2067, χ₀ = -0.1033 eV⁻¹, χ = -0.0584 eV⁻¹, U = 7.091 eV
Co (atom 18 and its equivalents): n₀ = 7.2052, χ₀ = -0.0763 eV⁻¹, χ = -0.0524 eV⁻¹, U = 5.911 eV
Co (atom 19 and its equivalents): n₀ = 7.2124, χ₀ = -0.0805 eV⁻¹, χ = -0.0536 eV⁻¹, U = 6.076 eV
Cu (atom 20 and its equivalents): n₀ = 9.7620, χ₀ = -0.0564 eV⁻¹, χ = -0.0364 eV⁻¹, U = 9.690 eV
Cu (atom 21 and its equivalents): n₀ = 9.7546, χ₀ = -0.0598 eV⁻¹, χ = -0.0380 eV⁻¹, U = 9.502 eV
Cu (atom 22 and its equivalents): n₀ = 9.7934, χ₀ = -0.0506 eV⁻¹, χ = -0.0336 eV⁻¹, U = 9.960 eV
Cu (atom 23 and its equivalents): n₀ = 9.7918, χ₀ = -0.0517 eV⁻¹, χ = -0.0341 eV⁻¹, U = 9.973 eV
(the other sites' lines are left out, though they count in each element's mean)

Our DFT code, linear response in r²SCAN+U, polymorph S17, in the lowest state of the search below, with U in = Co 6.6 eV, Cu 7.77 eV, cell repeated 2×1×1
Crystal: 72 atoms, lattice volume = 935.674 Å³
Co (atom 16 and its equivalents): n₀ = 7.1872, χ₀ = -0.0541 eV⁻¹, χ = -0.0426 eV⁻¹, U = 4.946 eV
Co (atom 17 and its equivalents): n₀ = 7.1866, χ₀ = -0.0551 eV⁻¹, χ = -0.0430 eV⁻¹, U = 5.062 eV
Co (atom 18 and its equivalents): n₀ = 7.1769, χ₀ = -0.0521 eV⁻¹, χ = -0.0418 eV⁻¹, U = 4.733 eV
Co (atom 19 and its equivalents): n₀ = 7.1825, χ₀ = -0.0537 eV⁻¹, χ = -0.0429 eV⁻¹, U = 4.680 eV
Cu (atom 20 and its equivalents): n₀ = 9.7618, χ₀ = -0.0565 eV⁻¹, χ = -0.0365 eV⁻¹, U = 9.619 eV
Cu (atom 21 and its equivalents): n₀ = 9.7585, χ₀ = -0.0576 eV⁻¹, χ = -0.0371 eV⁻¹, U = 9.522 eV
Cu (atom 22 and its equivalents): n₀ = 9.7959, χ₀ = -0.0484 eV⁻¹, χ = -0.0327 eV⁻¹, U = 9.892 eV
Cu (atom 23 and its equivalents): n₀ = 9.7942, χ₀ = -0.0493 eV⁻¹, χ = -0.0330 eV⁻¹, U = 9.925 eV
(the other sites' lines are left out, though they count in each element's mean)



Occupation-matrix control in r²SCAN+U, polymorph S17, Co with 7 electrons: 12 of 12 starts converged (the shell has 10 high-spin fillings), and the lowest 10 are listed
start                            above lowest (eV an ion)  gap (eV)  moments (μB)
↑ z2 xz yz x2-y2 xy, ↓ yz xy     0.0000                    0.29      O |m| 0.03 to 0.20 Co |m| 2.53 to 2.58 Cu |m| 0.01 to 0.71
↑ z2 xz yz x2-y2 xy, ↓ xz yz     0.0000                    0.29      O |m| 0.03 to 0.20 Co |m| 2.53 to 2.58 Cu |m| 0.01 to 0.71
↑ z2 xz yz x2-y2 xy, ↓ z2 xy     0.0000                    0.29      O |m| 0.03 to 0.20 Co |m| 2.53 to 2.58 Cu |m| 0.01 to 0.71
↑ z2 xz yz x2-y2 xy, ↓ z2 xz     0.0000                    0.29      O |m| 0.03 to 0.20 Co |m| 2.53 to 2.58 Cu |m| 0.01 to 0.71
↑ z2 xz yz x2-y2 xy, ↓ x2-y2 xy  0.0000                    0.29      O |m| 0.03 to 0.20 Co |m| 2.53 to 2.58 Cu |m| 0.01 to 0.71
↑ z2 xz yz x2-y2 xy, ↓ xz x2-y2  0.0000                    0.29      O |m| 0.03 to 0.20 Co |m| 2.53 to 2.58 Cu |m| 0.01 to 0.71
↑ z2 xz yz x2-y2 xy, ↓ z2 x2-y2  0.0000                    0.29      O |m| 0.03 to 0.20 Co |m| 2.53 to 2.58 Cu |m| 0.01 to 0.71
↑ z2 xz yz x2-y2 xy, ↓ xz xy     0.2475                    0.07      O |m| 0.03 to 0.20 Co |m| 2.51 to 2.57 Cu |m| 0.01 to 0.71
↑ z2 xz yz x2-y2 xy, ↓ yz x2-y2  0.7135                    0.00      O |m| 0.02 to 0.24 Co |m| 2.54 to 2.65 Cu |m| 0.01 to 0.71
↑ z2 xz yz x2-y2 xy, ↓ z2 yz     0.7136                    0.00      O |m| 0.02 to 0.24 Co |m| 2.54 to 2.65 Cu |m| 0.01 to 0.71

Occupation-matrix control in r²SCAN+U, polymorph S17, Cu with 10 electrons: 1 of 1 starts converged (the shell has 1 high-spin filling), and the lowest 1 are listed
start                                     above lowest (eV an ion)  gap (eV)  moments (μB)
↑ z2 xz yz x2-y2 xy, ↓ z2 xz yz x2-y2 xy  0.0000                    0.26      O |m| 0.00 to 0.20 Co |m| 2.52 to 2.58 Cu |m| 0.00 to 0.71

U-ramping in r²SCAN+U, polymorph S17
share of U  E (eV)         gap (eV)
0           -123420.68903  0.0
0.1         -123418.35407  0.0
0.2         -123416.14681  0.0
0.4         -123412.17519  0.0
0.6         -123408.57492  0.0
0.8         -123405.31105  0.0
1           -123402.38666  0.193

The routes to the ground state at that U, polymorph S17. Each is named for its start, which the run is free to leave. The fillings tried have the nominal charge's count of electrons, or one within an electron of it. Where none of them beat the state that the search began with, an element's lowest filling is that state's
route                          E (eV)         gap (eV)  moments (μB)
lowest of all                  -123402.68036  0.263     O |m| 0.00 to 0.20 Co +2.53,+2.52,+2.54,+2.58 Cu |m| 0.00 to 0.71
each element's lowest filling  -123402.67232  0.291     O |m| 0.03 to 0.20 Co +2.53,+2.53,+2.54,+2.58 Cu |m| 0.01 to 0.71
Our code's search              -123402.40914  0.286     O |m| 0.00 to 0.20 Co +2.53,+2.53,+2.54,+2.58 Cu |m| 0.00 to 0.71
U-ramping                      -123402.38666  0.193     O |m| 0.03 to 0.16 Co +2.52,+2.51,+2.54,+2.58 Cu |m| 0.00 to 0.71

Unlike fillings after relaxation of the cell and atoms in r²SCAN+U+D4, polymorph S17. The spin orders are calculated on filling 3
state      atoms  volume (Å³ an atom)  space group  E (eV)         gap (eV)  moments (μB)
filling 1  36     13.435               P1           -123407.45373  0.962     O |m| 0.03 to 0.19 Co +2.60,+2.61,+2.61,+2.63 Cu |m| 0.01 to 0.74
filling 2  36     13.211               Pm           -123404.52536  1.533     O |m| 0.01 to 0.20 Co +0.89,+0.89,+0.89,+0.90 Cu |m| 0.01 to 0.75
filling 3  36     13.432               P1           -123407.4541   0.956     O |m| 0.03 to 0.19 Co +2.60,+2.60,+2.61,+2.63 Cu |m| 0.01 to 0.74

The same in HSE06+D4, polymorph S17
state      E (eV)         gap (eV)  moments (μB)
filling 3  -123261.22613  1.405     O |m| 0.05 to 0.23 Co +2.54,+2.55,+2.56,+2.57 Cu |m| 0.02 to 0.71
filling 2  -123259.01879  1.477     O |m| 0.01 to 0.23 Co +0.88,+0.88,+0.87,+0.87 Cu |m| 0.02 to 0.72

The primitive cell to which the supercells and wavevectors below refer, and its spins, polymorph S17
a =  -0.0000  -4.0629   0.0001  (Å; length 4.063)
b =  -6.8568  -0.0000  -0.0333  (Å; length 6.857)
c =   1.8551   0.0003 -17.3483  (Å; length 17.447)
element  fractional position   moment (μB)
Co       0.5068 0.5983 0.7343  +2.60
Co       0.0070 0.9185 0.7637  +2.60
Co       0.4987 0.0743 0.2359  +2.61
Co       0.9987 0.1855 0.1198  +2.63
Cu       0.9987 0.6694 0.6117  +0.72
Cu       0.4988 0.8490 0.8869  +0.72
Cu       0.9987 0.4167 0.2718  +0.74
Cu       0.4987 0.3296 0.3866  +0.72

Collinear spin orders in r²SCAN+U, polymorph S17: the lowest 14 of 38, each against parallel spins in its own supercell (rows of the matrix on the primitive cell)
supercell    spins             above parallel (meV a primitive cell)  gap (eV)
101/010/002  ddddududuuuududu  -282.235                               1.93
110/020/001  uddududdduududuu  -281.917                               1.94
101/011/002  dduddduuuuduuudd  -281.846                               1.94
101/011/002  ududdudududuudud  -279.964                               1.94
101/010/002  uuuduuuddddudddu  -279.227                               1.93
101/010/002  ddddduuduuuuuddu  -277.024                               1.93
101/010/002  ddduduuduuududdu  -274.854                               1.93
101/011/002  uuddddduuduuuuud  -260.677                               1.83
101/011/002  duudduudduududdu  -225.208                               1.57
101/011/002  ddduddduuuuddddu  -40.577                                1.25
101/011/002  uudduddudduuuddu  -40.537                                1.25
100/010/001  uddddudu          -1.753                                 0.91
100/010/001  uddduddd          -0.427                                 0.92
100/011/002  uuuuuduudddddudd  0.809                                  0.96

The order that is called the lowest from here on, polymorph S17
ddddududuuuududu in 101/010/002

Heisenberg fit, E = −Σ J s·s′ over pairs of unit spins within 7.0 Å, polymorph S17: 38 orders, rms energy 133.038 meV, rms miss of an order that is left out 5.207 meV
pair   distance (Å)  pairs a cell  J (meV)  error (meV)
Co–Co  3.00–3.02     4             0.757    0.543
Co–Co  4.06–4.06     4             -5.854   0.323
Co–Co  5.16–5.16     2             -1.210   0.330
Co–Co  6.30–6.49     5             0.351    0.458
Co–Co  6.55–6.55     2             0.948    0.290
Co–Co  6.86–6.86     4             -0.376   0.198
Co–Cu  2.95–3.12     10            0.842    0.267
Co–Cu  4.91–5.09     14            -0.133   0.124
Co–Cu  5.98–6.16     6             0.341    0.198
Co–Cu  6.46–6.54     6             -0.762   0.305
Co–Cu  6.72–6.84     6             -0.000   0.157
Cu–Cu  2.96–2.96     2             0.015    0.485
Cu–Cu  4.06–4.06     4             -29.847  0.308
Cu–Cu  4.81–4.81     2             -0.047   0.365
Cu–Cu  5.24–5.24     2             -0.715   0.354
Cu–Cu  6.01–6.01     1             -0.200   0.519
Cu–Cu  6.46–6.61     4             0.255    0.332
Cu–Cu  6.69–6.86     6             0.416    0.171

Our DFT code, HSE06, polymorph S17, the lowest order, run in supercell 101/010/002
Crystal: 72 atoms, lattice volume = 967.096 Å³
Magnetization: 0.0000 μB (432.0000 up, 432.0000 down)
Absolute magnetization: 31.0846 μB (∫|ρ↑−ρ↓|, with the PAW one-centre terms)
E sigma→0 (E₀):  -246506.720249 eV

Our DFT code, HSE06, polymorph S17, a rival (uuuduuuddddudddu in 101/010/002), run in supercell 101/010/002
Crystal: 72 atoms, lattice volume = 967.096 Å³
Magnetization: 0.0000 μB (432.0000 up, 432.0000 down)
Absolute magnetization: 31.0677 μB (∫|ρ↑−ρ↓|, with the PAW one-centre terms)
E sigma→0 (E₀):  -246506.710042 eV

That rival above the lowest order, polymorph S17. It is the closest among the orders that fit one supercell with the lowest, kept their moments before the hybrid and differ from it in the fitted pairs' alignments. The hybrid's difference is rounded to a hundredth of a meV
functional  meV a primitive cell
r²SCAN+U    3.008
HSE06       5.100
other orders that lie below that rival in r²SCAN+U and weren't run in HSE06: 3, the nearest within 0.318 meV of the lowest

Classical Monte Carlo on the fitted couplings, without anisotropy, polymorph S17. The order parameter m is the root of the spins' share in their strongest wavevector, and the other columns are the largest cell's. χ is from the net moment's mean square with nothing subtracted, so in a cell with a net moment it grows with the cell
T (K)  m, 512 spins  m, 960 spins  m, 3584 spins  C (k_B a spin)  χ (μB/T a spin)  net moment / saturation  wavevector
9.86   0.609         0.597         0.590          1.06            0.00661          0.005                    0.5 0 0
12.2   0.595         0.577         0.559          1.26            0.00593          0.005                    0.5 0 0
16.2   0.560         0.540         0.515          1.12            0.00647          0.006                    0.5 0 0
20     0.547         0.506         0.464          1.14            0.00626          0.007                    0.5 0 0
26.6   0.462         0.457         0.393          1.23            0.00651          0.008                    0.5 0 0
35.2   0.428         0.376         0.272          1.00            0.00669          0.009                    0.5 0 0.25
46.8   0.398         0.341         0.239          0.99            0.00686          0.011                    0.5 0 0.25
57.8   0.380         0.312         0.215          0.69            0.00666          0.012                    0.5 0 0.25

Peaks in that Monte Carlo, polymorph S17
spins  peak of m's variance (K)  maximum of smoothed C (K)  its height (k_B a spin)
512    20.52                     24.7                       1.17
960    26.71                     20                         1.24
3584   30.63                     13.1                       1.17
peak of m's variance for 8 sets of couplings drawn from the fit's errors, each cooled through half as many temperatures, 512 spins (K): 10.9, 10.93, 42.12, 6.66, 11.11, 24.15, 16.21, 15.85
their standard deviation (K): 11.33
m at the lowest temperature (2 K), from the smallest cell to the largest: 0.677, 0.677, 0.675
the largest cell's strongest wavevector at the 30 temperatures below the peak: 0.5 0 0 at 28; 0.5 0 0.25 at 2
its highest m there: 0.675, too low to establish an order with one wavevector

The lowest order after its own relaxation in r²SCAN+U+D4, polymorph S17. A supercell has its own k-mesh, so this energy doesn't compare with the primitive cell's
state         atoms  volume (Å³ an atom)  space group  E (eV)         gap (eV)  moments (μB)
lowest order  72     13.42                P1           -246815.49874  1.894     Co -2.59,-2.59,-2.60,-2.62,+2.59,+2.59,+2.60,+2.62 Cu |m| 0.00 to 0.71


Our DFT code, the lowest of the runs with spin–orbit coupling, polymorph S17. Fully relativistic potentials give this energy a zero of its own.
  R²SCAN+U gives a shell that isn't half full too little orbital moment, in an f shell by several times, so its orbital and total
  moments here are unreliable
Magnetization: |M| = 0.0000 μB,  M = (+0.0000, +0.0000, +0.0000) μB
E sigma→0 (E₀):  -246721.149087 eV
--- Hubbard shell moments (per corrected site; Tr N in electrons; μ in μ_B) ---
  shell 0 (Co): Tr N=7.1753  μ_S=(+0.0004, -1.9663, -1.9664)  μ_L=(+0.0105, -0.0747, -0.0708)  μ=(+0.0109, -2.0410, -2.0371)
  shell 1 (Co): Tr N=7.1751  μ_S=(+0.0004, -1.9665, -1.9665)  μ_L=(+0.0131, -0.0763, -0.0721)  μ=(+0.0135, -2.0427, -2.0386)
  shell 2 (Co): Tr N=7.1734  μ_S=(+0.0004, -1.9679, -1.9678)  μ_L=(+0.0134, -0.0760, -0.0707)  μ=(+0.0138, -2.0439, -2.0385)
  shell 3 (Co): Tr N=7.1785  μ_S=(+0.0004, -1.9624, -1.9623)  μ_L=(+0.0156, -0.0757, -0.0670)  μ=(+0.0160, -2.0381, -2.0293)
  shell 4 (Cu): Tr N=9.7938  μ_S=(-0.0001, -0.0013, -0.0013)  μ_L=(-0.0001, -0.0003, +0.0000)  μ=(-0.0001, -0.0015, -0.0012)
  (the other shells' lines are left out)

